# Thermoelectric transport: CsAl3HgH12, polymorph S21

The nominal charges in CsAl3HgH12 are Cs +1, Al +3, Hg +2 and H -1.

Seebeck coefficient from the bands alone at 300 K, by net doping, for S21 with a gap of 3.57 eV, in μV/K (VASP, r²SCAN without spin–orbit coupling; BoltzTraP2; ± is the largest change with a tenth of the k-points left out)
| State | Carriers | 10¹⁸ per cm³ | 10¹⁹ | 10²⁰ | 10¹⁹, with the rate following the density of states |
| --- | --- | --- | --- | --- | --- |
| S21 | holes | +609 | +410 ± 1 | +211 | +422 |
| S21 | electrons | −547 | −350 ± 1 | −162 | −306 |

No power factor or zT
Neither is given for holes and electrons, since their scattering wasn't calculated.
